# A search for the easiest hydrolysis for F1-1: LiScAlPbBr9

Its self-consistent runs, the preliminary ones and those for corrections included. Energies and band edges depend on the cutoff and k-points, and different programs and functionals share no zero
| Program | Functional | Cutoff (eV) | Cell | Å³/atom | k-points | Energy (eV) | Pressure (GPa) | Largest force (eV/Å) |
| --- | --- | --- | --- | --- | --- | --- | --- | --- |
| VASP | r2scan+rvv10 (spin) | 500 | Pb4Br8 | 31.817 | 8 | −339.42451 |  | 0.0451 |
| VASP | r2scan+rvv10 | 600 | Pb4Br8 | 30.312 | 6 | −339.47095 | 0.033 | 0.0109 |
| VASP | r2scan+rvv10 | 600 | Pb4Br8 | 30.312 | 18 | −339.50761 | −0.004 | 0.0193 |
| VASP | r2scan+rvv10 (spin) | 500 | Sc2Br6 | 32.650 | 5 | −121.11673 |  | 0.0426 |
| VASP | r2scan+rvv10 | 600 | Sc2Br6 | 30.027 | 4 | −121.20577 | −0.030 | 0.0059 |
| VASP | r2scan+rvv10 | 600 | Sc2Br6 | 30.029 | 4 | −121.20600 | −0.002 | 0.0016 |
| VASP | r2scan+rvv10 | 600 | Sc2Br6 | 30.029 | 18 | −121.20633 | −0.000 | 0.0005 |
| VASP | r2scan+rvv10 (spin) | 500 | Li4Al4Br16 | 30.062 | 5 | −286.59195 |  | 0.0345 |
| VASP | r2scan+rvv10 | 600 | Li4Al4Br16 | 28.004 | 4 | −286.73912 | −0.002 | 0.0147 |
| VASP | r2scan+rvv10 | 600 | Li4Al4Br16 | 28.004 | 14 | −286.74334 | 0.012 | 0.0147 |
| VASP | r2scan+rvv10 | 600 | O1H2 | 650.000 | 1 | −15.06425 | −0.002 | 0.0013 |
| VASP | r2scan+rvv10 | 600 | O1H2 | 650.000 | 1 | −15.06426 | −0.002 | 0.0012 |
| VASP | r2scan+rvv10 | 600 | H1Br1 | 975.000 | 1 | −16.70240 | −0.000 | 0.0005 |
| VASP | r2scan+rvv10 (spin) | 500 | Al4O6 | 8.514 | 13 | −95.09788 |  | 0.0294 |
| VASP | r2scan+rvv10 | 600 | Al4O6 | 8.441 | 10 | −95.10422 | 0.030 | 0.0027 |
| VASP | r2scan+rvv10 | 600 | Al4O6 | 8.441 | 32 | −95.10554 | 0.064 | 0.0028 |
| VASP | r2scan+rvv10 (spin) | 500 | Li1Br1 | 20.878 | 10 | −20.60768 |  | 0.0000 |
| VASP | r2scan+rvv10 | 600 | Li1Br1 | 20.242 | 8 | −20.60864 | 0.021 | 0.0000 |
| VASP | r2scan+rvv10 | 600 | Li1Br1 | 20.242 | 29 | −20.61835 | −0.082 | 0.0000 |
| VASP | r2scan+rvv10 (spin) | 500 | Sc2Br6 | 32.657 | 10 | −121.11389 |  | 0.0543 |
| VASP | r2scan+rvv10 | 600 | Sc2Br6 | 30.295 | 7 | −121.19180 | −0.014 | 0.0025 |
| VASP | r2scan+rvv10 | 600 | Sc2Br6 | 30.295 | 30 | −121.19236 | −0.007 | 0.0022 |
| VASP | r2scan+rvv10 (spin) | 500 | Al4Pb2Br16 | 36.984 | 5 | −373.49485 |  | 0.1596 |
| VASP | r2scan+rvv10 | 600 | Al4Pb2Br16 | 34.192 | 4 | −373.65319 | 0.011 | 0.0160 |
| VASP | r2scan+rvv10 | 600 | Al4Pb2Br16 | 34.192 | 14 | −373.65823 | 0.014 | 0.0168 |
